# Optical properties: VBSO3, polymorph S13

The nominal charges in VBSO3 are V +5, B +3, S -2 and O -2.

Optical properties of VBSO3 in polymorph S13
Structure: S13 (P1), 48 atoms
Spins: collinear, with opposed sublattices, the lowest order found in this cell; U − J: V 1.9 eV, as calculated in VASP for this composition, chosen within the range tried to match HSE06's moment
Method: independent electrons in r²SCAN+rVV10+U, shifted by 0.71 eV to HSE06's gap
Left out: excitons, local fields (not in the ±; a field response has them), transitions that need a phonon, spin–orbit coupling in the spectrum, bands over 23 eV up, transitions within an open shell
Not converged: absorption just above the edge, and so its onset and a film's efficiency


VASP, diagonal of the static dielectric tensor before the shift (principal values and birefringence use the whole tensor)
     E(ev)        X           Y           Z
    0.000000    5.576665    5.979319    8.590509

VASP, HSE06's levels at the band edges (eV)
 spin component 1
 k-point     7 :       0.0000    0.5000    0.5000
  band No.  band energies     occupation
    163       3.5687      1.00000
    164       3.9791      1.00000
    165       5.2763      0.00000
    166       5.5007      0.00000
 spin component 1
 k-point     3 :       0.0000    0.5000    0.0000
  band No.  band energies     occupation
    163       3.5829      1.00000
    164       3.6191      1.00000
    165       5.2646      0.00000
    166       5.5079      0.00000

Direct transitions in r²SCAN+rVV10+U, with oscillator strengths f along x, y, z
lowest: 0.573 eV at (0, 0.5, 0.5) in spin 1, (V d 60% and S p 29%) → (V d 82% and O p 16%), f = 0.0142, 0.0541, 0.0007

First and highest prominent peaks of the mean ε₂ below 11 eV
2.58 eV: 4.53, V d → V d 36% and S p → V d 18%
4.90 eV: 3.75, O p → V d 31% and V d → V d 26%
8.12 eV: 3.78, O p → V d 53%

Gap within each spin, in r²SCAN+U and in HSE06, both at 500 eV on a 2×2×2 mesh plus the band edges' points, with no rVV10 (eV)
spin 1: 0.57, 1.28
spin 2: 1.49, 2.09

Colour of daylight after 10 µm (CIELAB)
after the shift: L* 0, a* 0, b* 0
with no shift: L* 0, a* 0, b* 0

Values (± is the change between k-meshes, and at least the last digit)
Gap in r²SCAN+rVV10+U (eV): 0.57
Gap in HSE06 (eV): 1.29 ± 0.01
Least direct gap after the shift (eV): 1.29 ± 0.01
Mean electronic permittivity after the shift: 5.74 ± 0.10
Most that the missing bands could add to it, by the sum rule: 0.64
Mean permittivity with no shift: 6.71
Mean index at 1064 nm: 2.500 ± 0.035
Birefringence at 1064 nm without local fields: 0.787 ± 0.066
Energy at which absorption first reaches 1 per µm (eV): 1.49 ± 0.12
Absorption 0.5 eV above the least direct gap (1/µm): 3.7 ± 1.3
Ideal solar efficiency of a 500 nm film (%): 27.8 ± 3.4
Solar limit of a perfect absorber with the same gap (%): 33.0 ± 0.1



Wall time and hardware
r²SCAN+rVV10+U, self-consistent (for the spectrum), in VASP at 600 eV, 48 atoms of S13 (P1), 8 k-points, 208 bands: 2650 s on 16 CPU cores (AMD EPYC)
r²SCAN+rVV10+U, dielectric function at the held density (for the spectrum), in VASP at 600 eV, 48 atoms of S13 (P1), 4 k-points, 344 bands: 442 s on 16 CPU cores (AMD EPYC)
r²SCAN+rVV10+U, dielectric function at the held density (for the spectrum), in VASP at 600 eV, 48 atoms of S13 (P1), 14 k-points, 352 bands: 1646 s on 16 CPU cores (AMD EPYC)
r²SCAN+rVV10+U, dipoles at single k-points at the held density (for the spectrum), in VASP at 600 eV, 48 atoms of S13 (P1), 3 k-points, 224 bands: 437 s on 16 CPU cores (AMD EPYC)
r²SCAN+U, self-consistent (for HSE06's gap), in VASP at 500 eV, 48 atoms of S13 (P1), 8 k-points, 207 bands: 1918 s on 16 CPU cores (Intel(R) Xeon(R) Processor @ 2.80GHz)
r²SCAN+U, continued with the band edges' points (for HSE06's gap), in VASP at 500 eV, 48 atoms of S13 (P1), 8 k-points, 207 bands: 412 s on 16 CPU cores (Intel(R) Xeon(R) Processor @ 2.80GHz)
HSE06, self-consistent from converged r²SCAN+U orbitals (for HSE06's gap), in VASP at 500 eV, 48 atoms of S13 (P1), 8 k-points, 192 bands: 7786 s on 16 CPU cores (Intel(R) Xeon(R) Processor @ 2.80GHz)
r²SCAN+U, self-consistent (for the error bar of HSE06's gap), in VASP at 500 eV, 48 atoms of S13 (P1), 2 k-points, 208 bands: 551 s on 16 CPU cores (AMD EPYC)
r²SCAN+U, continued with the band edges' points (for the error bar of HSE06's gap), in VASP at 500 eV, 48 atoms of S13 (P1), 3 k-points, 208 bands: 205 s on 16 CPU cores (AMD EPYC)
HSE06, self-consistent from converged r²SCAN+U orbitals (for the error bar of HSE06's gap), in VASP at 500 eV, 48 atoms of S13 (P1), 3 k-points, 192 bands: 1032 s on 16 CPU cores (AMD EPYC)

Further known sources of error: the limited number of empty bands.
